# More states and competing phases in DFT: Na8Li7Ga7Cu8Br30

DFT here is VASP in r²SCAN+rVV10.

Na4Li4Ga3Cu4Br15, as DFT relaxed it:
P1; a 9.808, b 9.831, c 16.015, α 93.5, β 98.0, γ 91.6
Na 0.094 0.441 0.486
Na 0.982 0.624 0.196
Na 0.387 0.819 0.340
Na 0.240 0.922 0.105
Na 0.694 0.911 0.975
Na 0.453 0.109 0.692
Na 0.929 0.297 0.798
Na 0.694 0.419 0.602
Li 0.120 0.928 0.478
Li 0.269 0.378 0.207
Li 0.497 0.589 0.124
Li 0.783 0.722 0.399
Li 0.642 0.417 0.948
Li 0.730 0.758 0.739
Li 0.936 0.050 0.617
Li 0.276 0.254 0.952
Ga 0.691 0.349 0.297
Ga 0.878 0.266 0.089
Ga 0.974 0.014 0.252
Ga 0.167 0.855 0.802
Ga 0.369 0.741 0.593
Ga 0.432 0.499 0.757
Cu 0.874 0.235 0.239
Cu 0.872 0.126 0.372
Cu 0.663 0.216 0.148
Cu 0.703 0.055 0.261
Cu 0.358 0.731 0.747
Cu 0.352 0.616 0.879
Cu 0.153 0.731 0.654
Cu 0.157 0.593 0.775
Br 0.062 0.395 0.292
Br 0.559 0.976 0.135
Br 0.795 0.467 0.443
Br 0.460 0.337 0.330
Br 0.662 0.955 0.391
Br 0.283 0.649 0.181
Br 0.131 0.232 0.078
Br 0.944 0.878 0.112
Br 0.870 0.501 0.040
Br 0.230 0.043 0.273
Br 0.028 0.161 0.495
Br 0.484 0.338 0.075
Br 0.005 0.803 0.342
Br 0.689 0.599 0.245
Br 0.301 0.621 0.450
Br 0.546 0.892 0.795
Br 0.018 0.471 0.662
Br 0.285 0.974 0.938
Br 0.936 0.835 0.846
Br 0.145 0.485 0.909
Br 0.739 0.155 0.666
Br 0.621 0.711 0.587
Br 0.398 0.369 0.618
Br 0.369 0.972 0.528
Br 0.702 0.513 0.787
Br 0.540 0.664 0.984
Br 0.964 0.807 0.565
Br 0.445 0.287 0.842
Br 0.140 0.084 0.734
Br 0.792 0.174 0.938
Na has 5 or 6 Br at 2.77–3.31 Å; Li has 4 to 6 Br at 2.41–3.04 Å; Ga has 3 Br at 2.40–2.64 Å; Cu has 1 or 2 Br at 2.32–2.69 Å; Ga–Cu contacts of 2.40 Å; Cu–Cu contacts of 2.31–2.48 Å.

The relaxation of Na4Li4Ga3Cu4Br15 on the coarser k-mesh, printed by the script:
step   energy/eV  volume/Å³  force/(eV/Å)  pressure/GPa  cycles
   1  -669.85976     1530.4        0.3694        -0.055      33
   2  -669.83631   1499.989        0.3669         0.349      18
   3   -669.9501    1524.51        0.0408         0.018      19
   4  -669.95417   1522.351          0.03         0.079      13
   5  -669.95521   1526.566        0.0346        -0.062      19
   6   -669.9558   1525.335        0.0237        -0.019      21

VASP's OSZICAR for Na4Li4Ga3Cu4Br15, on the final 3×3×2 k-mesh:
       N       E                     dE             d eps       ncg     rms          rms(c)
DAV:   1    -0.670354224586E+03   -0.67035E+03   -0.13030E+01  6930   0.134E+01    0.920E+00
DAV:   2    -0.670014720454E+03    0.33950E+00   -0.56247E+00  7088   0.231E+01    0.568E+00
DAV:   3    -0.669934612682E+03    0.80108E-01   -0.11743E+00  8474   0.752E+00    0.351E+00
DAV:   4    -0.669958465293E+03   -0.23853E-01   -0.28495E-01 10224   0.190E+00    0.409E+00
DAV:   5    -0.669965792145E+03   -0.73269E-02   -0.61313E-02  9440   0.729E-01    0.516E+00
DAV:   6    -0.669973909741E+03   -0.81176E-02   -0.43727E-02  9640   0.642E-01    0.441E+00
DAV:   7    -0.669974847892E+03   -0.93815E-03   -0.20091E-02 10056   0.683E-01    0.390E+00
DAV:   8    -0.669974974500E+03   -0.12661E-03   -0.72151E-03  9824   0.273E-01    0.408E+00
DAV:   9    -0.669974866875E+03    0.10762E-03   -0.14465E-03  9200   0.136E-01    0.457E+00
DAV:  10    -0.669972231358E+03    0.26355E-02   -0.73074E-03  9152   0.620E-01    0.357E+00
DAV:  11    -0.669972256271E+03   -0.24913E-04   -0.23375E-03  7834   0.117E-01    0.340E+00
DAV:  12    -0.669972403332E+03   -0.14706E-03   -0.52200E-04  8392   0.101E-01    0.348E+00
DAV:  13    -0.669972354045E+03    0.49287E-04   -0.18847E-04  6842   0.427E-02    0.358E+00
DAV:  14    -0.669972023583E+03    0.33046E-03   -0.20271E-04  7352   0.625E-02    0.322E+00
DAV:  15    -0.669969872527E+03    0.21511E-02   -0.14510E-03 10058   0.130E-01    0.155E+00
DAV:  16    -0.669969684877E+03    0.18765E-03   -0.22461E-04  8016   0.744E-02    0.157E+00
DAV:  17    -0.669969432020E+03    0.25286E-03   -0.69862E-05  6106   0.367E-02    0.150E+00
DAV:  18    -0.669968003205E+03    0.14288E-02   -0.44740E-04  9496   0.103E-01    0.719E-01
DAV:  19    -0.669967060227E+03    0.94298E-03   -0.50846E-04  9784   0.931E-02    0.172E-01
DAV:  20    -0.669967192731E+03   -0.13250E-03   -0.10006E-04  6416   0.284E-02    0.204E-01
DAV:  21    -0.669967001152E+03    0.19158E-03   -0.11535E-05  4840   0.234E-02    0.138E-01
DAV:  22    -0.669967084368E+03   -0.83215E-04   -0.52888E-05  5584   0.524E-02    0.161E-01
DAV:  23    -0.669967072368E+03    0.11999E-04   -0.74621E-05  6240   0.368E-02
   1 F= -.66996707E+03 E0= -.66996707E+03  d E =-.700009E-37

Na4Li3Ga4Cu4Br15, as DFT relaxed it:
P1; a 10.974, b 11.409, c 13.746, α 90.7, β 93.7, γ 117.6
Na 0.265 0.594 0.651
Na 0.572 0.279 0.353
Na 0.593 0.947 0.664
Na 0.984 0.057 0.778
Na 0.131 0.800 0.915
Na 0.365 0.236 0.089
Na 0.010 0.882 0.280
Na 0.750 0.619 0.038
Li 0.538 0.890 0.942
Li 0.345 0.523 0.878
Li 0.061 0.420 0.972
Li 0.774 0.980 0.423
Li 0.567 0.589 0.512
Li 0.947 0.684 0.568
Ga 0.845 0.159 0.164
Ga 0.175 0.225 0.508
Ga 0.679 0.312 0.642
Ga 0.391 0.133 0.790
Ga 0.712 0.624 0.769
Ga 0.111 0.556 0.340
Ga 0.415 0.928 0.213
Ga 0.508 0.596 0.258
Cu 0.652 0.236 0.814
Cu 0.551 0.377 0.768
Cu 0.863 0.284 0.720
Cu 0.369 0.715 0.325
Cu 0.435 0.724 0.156
Cu 0.255 0.516 0.225
Cu 0.809 0.467 0.776
Cu 0.212 0.709 0.197
Br 0.102 0.356 0.801
Br 0.368 0.901 0.792
Br 0.525 0.708 0.789
Br 0.881 0.408 0.263
Br 0.308 0.070 0.265
Br 0.602 0.458 0.188
Br 0.980 0.106 0.324
Br 0.039 0.748 0.118
Br 0.658 0.825 0.090
Br 0.786 0.773 0.625
Br 0.739 0.464 0.506
Br 0.189 0.047 0.663
Br 0.869 0.807 0.890
Br 0.860 0.120 0.597
Br 0.217 0.086 0.918
Br 0.385 0.412 0.378
Br 0.091 0.748 0.424
Br 0.635 0.064 0.317
Br 0.282 0.658 0.994
Br 0.155 0.330 0.114
Br 0.499 0.056 0.063
Br 0.411 0.417 0.639
Br 0.029 0.632 0.728
Br 0.505 0.124 0.549
Br 0.491 0.430 0.933
Br 0.835 0.428 0.953
Br 0.742 0.086 0.858
Br 0.729 0.739 0.360
Br 0.083 0.436 0.492
Br 0.453 0.757 0.492
Na has 5 to 7 Br at 2.79–3.34 Å; Li has 4 or 6 Br at 2.39–2.97 Å; Ga has 2 to 6 Br at 2.39–3.40 Å (uncounted ones from 3.40); Cu has 1 to 3 Br at 2.35–2.85 Å; Cu–Cu contacts of 2.36–2.49 Å; Ga–Cu contacts of 2.37–2.41 Å.

The relaxation of Na4Li3Ga4Cu4Br15 on the coarser k-mesh, printed by the script:
step   energy/eV  volume/Å³  force/(eV/Å)  pressure/GPa  cycles
   1  -678.56057   1526.482        0.4554        -0.071      30
   2   -678.5365   1496.147        0.4569         0.346      14
   3  -678.65762   1520.126          0.03         0.017      17

VASP's OSZICAR for Na4Li3Ga4Cu4Br15, on the final 3×3×2 k-mesh:
       N       E                     dE             d eps       ncg     rms          rms(c)
DAV:   1    -0.678654990497E+03   -0.67865E+03   -0.50724E-03  8256   0.745E-02    0.106E+00
DAV:   2    -0.678654963442E+03    0.27055E-04   -0.23502E-04  5433   0.339E-02    0.101E+00
DAV:   3    -0.678654174113E+03    0.78933E-03   -0.25955E-04  6680   0.101E-01    0.151E-01
DAV:   4    -0.678654262557E+03   -0.88444E-04   -0.54356E-05  5800   0.560E-02    0.787E-02
DAV:   5    -0.678654260196E+03    0.23604E-05   -0.13152E-05  4896   0.229E-02
   1 F= -.67865426E+03 E0= -.67865426E+03  d E =-.119491E-44

Na3Li3Ga3Cu4Br13, as DFT relaxed it:
P1; a 6.865, b 10.555, c 18.294, α 89.0, β 89.0, γ 82.9
Na 0.644 0.181 0.268
Na 0.242 0.974 0.378
Na 0.117 0.672 0.198
Na 0.637 0.306 0.727
Na 0.151 0.523 0.914
Na 0.130 0.962 0.679
Li 0.686 0.677 0.387
Li 0.802 0.106 0.467
Li 0.205 0.246 0.144
Li 0.222 0.084 0.862
Li 0.661 0.551 0.037
Li 0.759 0.631 0.703
Ga 0.620 0.916 0.128
Ga 0.586 0.234 0.962
Ga 0.117 0.420 0.355
Ga 0.136 0.323 0.595
Ga 0.080 0.729 0.524
Ga 0.663 0.831 0.892
Cu 0.241 0.581 0.430
Cu 0.275 0.354 0.471
Cu 0.800 0.088 0.054
Cu 0.010 0.504 0.511
Cu 0.772 0.034 0.918
Cu 0.807 0.862 0.012
Cu 0.326 0.526 0.561
Cu 0.517 0.012 0.006
Br 0.346 0.718 0.338
Br 0.981 0.665 0.045
Br 0.843 0.253 0.136
Br 0.854 0.904 0.229
Br 0.822 0.387 0.937
Br 0.329 0.393 0.242
Br 0.502 0.703 0.143
Br 0.363 0.377 0.044
Br 0.842 0.536 0.287
Br 0.349 0.037 0.206
Br 0.974 0.205 0.357
Br 0.862 0.866 0.429
Br 0.667 0.510 0.491
Br 0.898 0.095 0.803
Br 0.469 0.170 0.425
Br 0.428 0.566 0.681
Br 0.378 0.167 0.652
Br 0.317 0.880 0.535
Br 0.918 0.703 0.819
Br 0.885 0.169 0.589
Br 0.852 0.807 0.623
Br 0.440 0.914 0.791
Br 0.984 0.422 0.708
Br 0.455 0.675 0.936
Br 0.370 0.292 0.852
Br 0.170 0.021 0.997
Na has 6 Br at 2.81–3.30 Å; Li has 4 or 5 Br at 2.43–2.91 Å; Ga has 3 Br at 2.43–2.62 Å; Cu has 1 or 2 Br at 2.35–2.74 Å; Cu–Cu contacts of 2.37–2.50 Å; Ga–Cu contacts of 2.41 Å.

The relaxation of Na3Li3Ga3Cu4Br13 on the coarser k-mesh, printed by the script:
step   energy/eV  volume/Å³  force/(eV/Å)  pressure/GPa  cycles
   1  -589.34225   1315.289        0.3859         0.041      23
   2  -589.31093   1341.767        0.3837        -0.297      13
   3  -589.43586    1314.99        0.0538         0.014      17
   4  -589.43339   1309.126        0.0592         0.156      14
   5  -589.43994   1310.307        0.0186         0.156      16
   6  -589.44155   1314.962        0.0271         0.099      15
   7   -589.5198   1314.962         0.043         0.004      31
   8  -589.48913   1288.836        0.0458         0.395      21
   9   -589.5225   1314.993        0.0274          0.04      16

VASP's OSZICAR for Na3Li3Ga3Cu4Br13, on the final 4×3×2 k-mesh:
       N       E                     dE             d eps       ncg     rms          rms(c)
DAV:   1    -0.589523639908E+03   -0.58952E+03   -0.65753E-03  9840   0.483E-02    0.111E+00
DAV:   2    -0.589523608711E+03    0.31197E-04   -0.32889E-04  6432   0.314E-02    0.106E+00
DAV:   3    -0.589522567202E+03    0.10415E-02   -0.99920E-05  7584   0.112E-01    0.646E-02
DAV:   4    -0.589522509643E+03    0.57559E-04   -0.44511E-05  7256   0.303E-02    0.352E-02
DAV:   5    -0.589522523995E+03   -0.14352E-04   -0.10153E-05  6336   0.148E-02
   1 F= -.58952252E+03 E0= -.58952252E+03  d E =-.534540E-13

Na4Li3Ga3Cu4Br14, as DFT relaxed it:
P1; a 9.216, b 10.569, c 16.221, α 90.0, β 90.0, γ 64.5
Na 0.651 0.471 0.327
Na 0.367 0.514 0.826
Na 0.169 0.946 0.567
Na 0.718 0.976 0.397
Na 0.120 0.499 0.419
Na 0.852 0.037 0.067
Na 0.300 0.009 0.898
Na 0.899 0.486 0.918
Li 0.136 0.138 0.352
Li 0.482 0.900 0.171
Li 0.902 0.167 0.771
Li 0.539 0.084 0.671
Li 0.880 0.848 0.853
Li 0.118 0.817 0.271
Ga 0.996 0.611 0.132
Ga 0.362 0.288 0.055
Ga 0.353 0.645 0.082
Ga 0.023 0.373 0.632
Ga 0.658 0.696 0.555
Ga 0.667 0.339 0.582
Cu 0.694 0.387 0.112
Cu 0.326 0.596 0.612
Cu 0.891 0.629 0.651
Cu 0.608 0.739 0.702
Cu 0.735 0.497 0.653
Cu 0.129 0.355 0.151
Cu 0.412 0.245 0.202
Cu 0.284 0.487 0.153
Br 0.979 0.020 0.894
Br 0.040 0.964 0.395
Br 0.419 0.708 0.947
Br 0.246 0.317 0.914
Br 0.594 0.317 0.990
Br 0.600 0.276 0.448
Br 0.773 0.668 0.414
Br 0.426 0.667 0.490
Br 0.975 0.283 0.059
Br 0.046 0.701 0.560
Br 0.300 0.560 0.295
Br 0.849 0.833 0.217
Br 0.419 0.061 0.295
Br 0.718 0.424 0.795
Br 0.170 0.151 0.717
Br 0.599 0.923 0.795
Br 0.683 0.227 0.218
Br 0.202 0.903 0.140
Br 0.000 0.365 0.284
Br 0.337 0.757 0.718
Br 0.818 0.081 0.640
Br 0.018 0.620 0.785
Br 0.890 0.733 0.997
Br 0.508 0.023 0.042
Br 0.629 0.623 0.159
Br 0.129 0.251 0.497
Br 0.512 0.961 0.542
Br 0.391 0.361 0.659
Na has 5 to 8 Br at 2.85–3.47 Å; Li has 4 Br at 2.44–2.65 Å; Ga has 2 or 3 Br at 2.44–2.75 Å; Cu has 1 to 4 Br at 2.40–2.49 Å; Cu–Cu contacts of 2.39–2.49 Å; Ga–Cu contacts of 2.33 Å.

The relaxation of Na4Li3Ga3Cu4Br14 on the coarser k-mesh, printed by the script:
step   energy/eV  volume/Å³  force/(eV/Å)  pressure/GPa  cycles
   1  -628.07124   1427.565        0.4427        -0.148      53
   2  -628.04526   1399.195        0.4419         0.243      14
   3  -628.16466   1424.757        0.0713        -0.039      17
   4  -628.16869   1422.038        0.0441         0.009      15
   5   -628.1707   1422.266        0.0149         0.097      22
   6  -628.15985   1432.643         0.071          -0.1      13
   7  -628.16995   1427.731          0.02        -0.083      22
   8  -628.17064   1426.039        0.0113         0.036      20

VASP's OSZICAR for Na4Li3Ga3Cu4Br14, on the final 3×3×2 k-mesh:
       N       E                     dE             d eps       ncg     rms          rms(c)
DAV:   1    -0.628549409233E+03   -0.62855E+03   -0.12120E+01  6848   0.139E+01    0.884E+00
DAV:   2    -0.628259078512E+03    0.29033E+00   -0.55259E+00  6536   0.233E+01    0.575E+00
DAV:   3    -0.628139973655E+03    0.11910E+00   -0.11609E+00  8128   0.864E+00    0.347E+00
DAV:   4    -0.628166368342E+03   -0.26395E-01   -0.32730E-01  9728   0.241E+00    0.420E+00
DAV:   5    -0.628173183493E+03   -0.68152E-02   -0.61385E-02  9120   0.791E-01    0.556E+00
DAV:   6    -0.628184491403E+03   -0.11308E-01   -0.70237E-02  8216   0.836E-01    0.407E+00
DAV:   7    -0.628184855250E+03   -0.36385E-03   -0.26867E-02  9928   0.718E-01    0.366E+00
DAV:   8    -0.628185935197E+03   -0.10799E-02   -0.13211E-02 10680   0.316E-01    0.378E+00
DAV:   9    -0.628186178616E+03   -0.24342E-03   -0.45811E-03 10352   0.248E-01    0.311E+00
DAV:  10    -0.628183921595E+03    0.22570E-02   -0.32431E-03  7784   0.649E-01    0.263E+00
DAV:  11    -0.628181758908E+03    0.21627E-02   -0.37981E-03 10080   0.293E-01    0.118E+00
DAV:  12    -0.628182580857E+03   -0.82195E-03   -0.92155E-04  8128   0.245E-01    0.178E+00
DAV:  13    -0.628181693330E+03    0.88753E-03   -0.29611E-04  8096   0.576E-02    0.110E+00
DAV:  14    -0.628179995281E+03    0.16980E-02   -0.81308E-04  8888   0.276E-01    0.312E-01
DAV:  15    -0.628180532675E+03   -0.53739E-03   -0.28804E-04  7288   0.576E-02    0.232E-01
DAV:  16    -0.628180465319E+03    0.67356E-04   -0.15029E-05  4656   0.205E-02    0.173E-01
DAV:  17    -0.628180222152E+03    0.24317E-03   -0.14884E-05  4712   0.184E-02    0.981E-02
DAV:  18    -0.628180297817E+03   -0.75665E-04   -0.11913E-05  4688   0.298E-02    0.304E-02
DAV:  19    -0.628180280441E+03    0.17376E-04   -0.95601E-06  4688   0.172E-02    0.282E-02
DAV:  20    -0.628180253184E+03    0.27257E-04   -0.70263E-06  4512   0.919E-03    0.505E-02
DAV:  21    -0.628180247896E+03    0.52883E-05   -0.43703E-06  4472   0.771E-03
   1 F= -.62818025E+03 E0= -.62818025E+03  d E =-.667544E-48
